# Thermal expansion and heat capacity: Y2V4Cu3O16, polymorph S3

The nominal charges in Y2V4Cu3O16 are Y +3, V +5, Cu +2 and O -2.

Thermal expansion and heat capacity of polymorph S3, from harmonic phonons in the learned potential
| At 300 K | Value | Error bar | The bar covers |
| --- | --- | --- | --- |
| Volume expansion, first order (10⁻⁶/K) | 18.6 | ±4.7 | supercell, mesh and strain; the two theories |
| Volume expansion, quasi-harmonic over volume (10⁻⁶/K) | 23.3 | ±4.8 | the two theories; the fit's range |
| Grüneisen parameter, αBV/Cv | 0.90 | ±0.23 | supercell, mesh and strain; the two theories |
| Cp (J/(K mol of atoms)) | 18.60 | ±0.05 | supercell, mesh and strain; the expansion's bar |
| Vibrational entropy (J/(K mol of atoms)) | 19.10 | ±0.01 | supercell, mesh and strain |
| Static bulk modulus (GPa) | 127.3 | ±0.1 | supercell, mesh and strain |
| Bulk modulus, quasi-harmonic over volume (GPa) | 115.5 | ±1.5 | the fit's range |
| Cp (J/(g K)) | 0.561 | ±0.002 | supercell, mesh and strain; the expansion's bar |
| Debye temperature of the hot limit, from the mean square frequency (K) | 854 | not calculated | nothing |

Linear expansion of S3 at 300 K, to first order (10⁻⁶/K)
| Run | Along a | Along b | Along c | Least principal value | Middle | Greatest |
| --- | --- | --- | --- | --- | --- | --- |
| Main | 9.5 | 5.1 | 1.9 | −3.0 | 5.0 | 16.6 |
| Repeated with other settings | 9.9 | 5.1 | 1.6 | −3.0 | 5.1 | 16.8 |

Against temperature
| T (K) | Volume expansion, first order (10⁻⁶/K) | Volume expansion, quasi-harmonic over volume (10⁻⁶/K) | Cp, first order (J/(g K)) | Bulk modulus, quasi-harmonic over volume (GPa) |
| --- | --- | --- | --- | --- |
| 100 | 8.2 | 10.5 | 0.237 | 122.0 |
| 200 | 15.0 | 18.5 | 0.446 | 118.9 |
| 300 | 18.6 | 23.3 | 0.561 | 115.5 |
| 400 | 20.6 | 26.7 | 0.629 | 111.9 |
| 600 | 22.4 | 31.9 | 0.696 | 104.4 |
| 900 | 23.4 | 39.6 | 0.737 | 92.3 |

Sources of the error bar on the first-order volume expansion of S3, added in quadrature
| Source | Arithmetic | Change (10⁻⁶/K) |
| --- | --- | --- |
| supercell, mesh and strain | 18.81 − 18.59 | 0.22 |
| the two theories | 23.32 − 18.59 | 4.73 |

Limits and warnings
No bar covers anharmonicity beyond the quasi-harmonic level or the functional's error.
The potential has no spins, so magnetic order, its heat capacity and its coupling to the lattice are left out.
For Cu in S3 45% of the rms force isn't harmonic at 300 K, so that element's motion is rough from there.
No separate long-range electric term is added to the phonons, so the splitting of longitudinal from transverse optical modes is missing at Γ and rough near it.
Values above room temperature assume that the phase survives.

Wall time and hardware
The relaxation and the phonons at rest, under strain and at each volume, with their tests, in the learned potential, for S3 (50 atoms in the cell): 312 s on one H100 and 20 CPU cores, both shared with up to five other calculations.
